# Excerpts of the magnetic runs: Mn3Sn2SO9 (part 4 of 4)

These runs are our DFT code's, and start from VASP's structure. Unless another functional is named they are based on r²SCAN, with a Hubbard U where the polymorph has one.

The nominal charges in Mn3Sn2SO9 are Mn +4, Sn +4, S -2 and O -2.

Peaks in that Monte Carlo, polymorph S7
spins  peak of m's variance (K)  maximum of smoothed C (K)  its height (k_B a spin)
648    8.59                      16.3                       1.31
1800   15.27                     14.1                       1.29
3528   16.01                     16.3                       1.32
peak of m's variance for 8 sets of couplings drawn from the fit's errors, each cooled through half as many temperatures, 648 spins (K): 10.24, 12.62, 7.58, 13.04, 11.49, 12.14, 15.25, 11.04
their standard deviation (K): 2.24
m at the lowest temperature (1.15 K), from the smallest cell to the largest: 0.812, 0.813, 0.812
the largest cell's strongest wavevector at the 40 temperatures below the peak: 0 0 0.5 at 40
its highest m there: 0.812

Our DFT code, high-frequency dielectric tensor by linear response in HSE06, polymorph S7, and the hybrid's share of exact exchange
  3.495    0.001    0.004
  0.001    3.391    0.038
  0.004    0.038    3.125
3 / trace = 3 / 10.010 = 0.3
Our DFT code warned that the k-mesh looks too coarse for this response.

Starting structure, polymorph S8, as r²SCAN+rVV10 relaxed it
atoms  volume (Å³ an atom)
45     13.300

Our DFT code, linear response in r²SCAN+U, polymorph S8, in a first state, with U in = Mn 4.0 eV, cell repeated 2×1×1
Crystal: 90 atoms, lattice volume = 1196.961 Å³
Mn (atom 30 and its equivalents): n₀ = 5.1762, χ₀ = -0.0403 eV⁻¹, χ = -0.0358 eV⁻¹, U = 3.133 eV
Mn (atom 31 and its equivalents): n₀ = 5.1936, χ₀ = -0.0461 eV⁻¹, χ = -0.0400 eV⁻¹, U = 3.324 eV
Mn (atom 32 and its equivalents): n₀ = 5.1597, χ₀ = -0.0369 eV⁻¹, χ = -0.0334 eV⁻¹, U = 2.820 eV
Mn (atom 33 and its equivalents): n₀ = 5.1813, χ₀ = -0.0411 eV⁻¹, χ = -0.0363 eV⁻¹, U = 3.218 eV
Mn (atom 34 and its equivalents): n₀ = 5.1946, χ₀ = -0.0465 eV⁻¹, χ = -0.0402 eV⁻¹, U = 3.334 eV
Mn (atom 35 and its equivalents): n₀ = 5.1582, χ₀ = -0.0368 eV⁻¹, χ = -0.0333 eV⁻¹, U = 2.799 eV
Mn (atom 36 and its equivalents): n₀ = 5.1785, χ₀ = -0.0406 eV⁻¹, χ = -0.0359 eV⁻¹, U = 3.198 eV
Mn (atom 37 and its equivalents): n₀ = 5.1875, χ₀ = -0.0453 eV⁻¹, χ = -0.0394 eV⁻¹, U = 3.295 eV
(the other sites' lines are left out, though they count in each element's mean)

Our DFT code, linear response in r²SCAN+U, polymorph S8, in the lowest state of the search below, with U in = Mn 3.12 eV, cell repeated 2×1×1
Crystal: 90 atoms, lattice volume = 1196.961 Å³
Mn (atom 30 and its equivalents): n₀ = 5.1883, χ₀ = -0.0449 eV⁻¹, χ = -0.0391 eV⁻¹, U = 3.281 eV
Mn (atom 31 and its equivalents): n₀ = 5.2072, χ₀ = -0.0514 eV⁻¹, χ = -0.0436 eV⁻¹, U = 3.436 eV
Mn (atom 32 and its equivalents): n₀ = 5.1709, χ₀ = -0.0410 eV⁻¹, χ = -0.0366 eV⁻¹, U = 2.969 eV
Mn (atom 33 and its equivalents): n₀ = 5.1938, χ₀ = -0.0458 eV⁻¹, χ = -0.0397 eV⁻¹, U = 3.361 eV
Mn (atom 34 and its equivalents): n₀ = 5.2082, χ₀ = -0.0518 eV⁻¹, χ = -0.0439 eV⁻¹, U = 3.446 eV
Mn (atom 35 and its equivalents): n₀ = 5.1694, χ₀ = -0.0410 eV⁻¹, χ = -0.0366 eV⁻¹, U = 2.948 eV
Mn (atom 36 and its equivalents): n₀ = 5.1908, χ₀ = -0.0452 eV⁻¹, χ = -0.0392 eV⁻¹, U = 3.344 eV
Mn (atom 37 and its equivalents): n₀ = 5.2007, χ₀ = -0.0505 eV⁻¹, χ = -0.0431 eV⁻¹, U = 3.412 eV
(the other sites' lines are left out, though they count in each element's mean)

U by element, polymorph S8. The U used comes from the state before the last search, as the mean over that element's sites, and the last column is how far it moves when recalculated in that search's lowest state
element  U used (eV)  from             change (eV)
Mn       3.12         linear response  0.13

Occupation-matrix control in r²SCAN+U, polymorph S8, Mn with 3 electrons: 12 of 12 starts converged, and the lowest 10 end within 1 meV an ion of each other
above lowest (eV an ion)  gap (eV)  moments (μB)
0.0000                    2.28      Mn |m| 4.09 to 4.27

Our DFT code, U-ramping in r²SCAN+U, polymorph S8 (some columns)
ramp step   1: up U = 0.0000 eV  F+E_penalty+E_count = -89443.36130604 eV  (n_scf = 27, accepted)
ramp step   2: up U = 0.2500 eV  F+E_penalty+E_count = -89443.02242668 eV  (n_scf = 12, accepted)
ramp step   3: up U = 0.5000 eV  F+E_penalty+E_count = -89442.69051209 eV  (n_scf = 12, accepted)
ramp step   4: up U = 1.0000 eV  F+E_penalty+E_count = -89442.04680601 eV  (n_scf = 13, accepted)
ramp step   5: up U = 1.5000 eV  F+E_penalty+E_count = -89441.42872557 eV  (n_scf = 12, accepted)
ramp step   6: up U = 2.2500 eV  F+E_penalty+E_count = -89440.54673161 eV  (n_scf = 13, accepted)
ramp step   7: up U = 3.0000 eV  F+E_penalty+E_count = -89439.71523595 eV  (n_scf = 13, accepted)
ramp step   8: up U = 3.1200 eV  F+E_penalty+E_count = -89439.58662771 eV  (n_scf = 10, accepted)

The routes to the ground state at that U, polymorph S8. Each is named for its start, which the run is free to leave. The fillings tried have the nominal charge's count of electrons, or one within an electron of it. Where none of them beat the state that the search began with, an element's lowest filling is that state's
route                          E (eV)        gap (eV)  moments (μB)
lowest of all                  -89439.67836  2.684     Mn |m| 4.09 to 4.26
each element's lowest filling  -89439.58662  2.277     Mn |m| 4.09 to 4.27
Our code's search              -89439.67836  2.684     Mn |m| 4.09 to 4.26
U-ramping                      -89439.58663  2.277     Mn |m| 4.09 to 4.27

The state that goes on, after relaxation of the cell and atoms in r²SCAN+U+D4, polymorph S8
state      atoms  volume (Å³ an atom)  space group  E (eV)        gap (eV)  moments (μB)
filling 1  45     13.483               P1           -89443.92905  2.303     Mn |m| 4.13 to 4.30

The primitive cell to which the supercells and wavevectors below refer, and its spins, polymorph S8
a =   5.3293   0.0019   0.0041  (Å; length 5.329)
b =   2.6530   4.6844   0.0075  (Å; length 5.384)
c =   0.4416   2.8727  24.3115  (Å; length 24.485)
element  fractional position   moment (μB)
Mn       0.4841 0.1104 0.0843  +4.20
Mn       0.5216 0.0061 0.2284  +4.13
Mn       0.2156 0.5869 0.2898  +4.30
Mn       0.1987 0.6211 0.4254  +4.19
Mn       0.2460 0.5265 0.5686  +4.13
Mn       0.9389 0.1036 0.6299  +4.30
Mn       0.9196 0.1407 0.7658  +4.20
Mn       0.9702 0.0469 0.9153  +4.13
Mn       0.6653 0.6876 0.9665  +4.29

Collinear spin orders in r²SCAN+U, polymorph S8: the lowest 14 of 33, each against parallel spins in its own supercell (rows of the matrix on the primitive cell)
supercell    spins               above parallel (meV a primitive cell)  gap (eV)
100/010/001  uuduuduud           -81.169                                2.62
100/010/001  uudududud           -80.410                                2.66
101/010/002  udududududdudududu  -78.864                                2.65
100/010/001  udududuud           -78.754                                2.55
100/010/001  uuddduuud           -77.690                                2.52
100/010/001  uuddduddu           -77.100                                2.53
100/010/001  ududududu           -76.214                                2.61
100/010/001  uduuduuud           -75.260                                2.46
100/010/001  uddddudud           -59.807                                2.43
101/010/002  uuuuddududddduudud  -56.434                                2.65
100/010/001  uuduududd           -56.416                                2.69
100/011/002  uuudduddudduuuduud  -56.325                                2.47
100/011/002  duuduuuduuddududud  -54.704                                2.53
101/010/002  dududududududuuudu  -53.887                                2.59

The order that is called the lowest from here on, polymorph S8
uuduuduud in 100/010/001


Our DFT code, HSE06, polymorph S8, the lowest order, run in supercell 100/010/001
Crystal: 45 atoms, lattice volume = 606.715 Å³
Magnetization: 15.0000 μB (207.0000 up, 192.0000 down)
Absolute magnetization: 44.1680 μB (∫|ρ↑−ρ↓|, with the PAW one-centre terms)
E sigma→0 (E₀):  -89281.146395 eV

Our DFT code, HSE06, polymorph S8, a rival (uudududud in 100/010/001), run in supercell 100/010/001
Crystal: 45 atoms, lattice volume = 606.715 Å³
Magnetization: 5.0000 μB (202.0000 up, 197.0000 down)
Absolute magnetization: 44.0884 μB (∫|ρ↑−ρ↓|, with the PAW one-centre terms)
E sigma→0 (E₀):  -89281.149601 eV

That rival above the lowest order, polymorph S8. It is the closest among the orders that fit one supercell with the lowest, kept their moments before the hybrid and differ from it in the fitted pairs' alignments. The hybrid's difference is rounded to a hundredth of a meV
functional  meV a primitive cell
r²SCAN+U    0.759
HSE06       -3.210

Classical Monte Carlo on the fitted couplings, without anisotropy, polymorph S8. Those that aren't determined keep the damped fit's own values. The order parameter m is the root of the spins' share in their strongest wavevector, and the other columns are the largest cell's. χ is from the net moment's mean square with nothing subtracted, so in a cell with a net moment it grows with the cell
T (K)  m, 648 spins  m, 1800 spins  m, 3528 spins  C (k_B a spin)  χ (μB/T a spin)  net moment / saturation  wavevector
5.99   0.866         0.861          0.857          0.87            0.0597           0.005                    0 0 0.5
7.95   0.821         0.812          0.807          1.16            0.0554           0.005                    0 0 0.5
10     0.769         0.761          0.754          1.15            0.0635           0.006                    0 0 0.5
13.1   0.683         0.674          0.665          1.11            0.0553           0.007                    0 0 0.5
17.3   0.543         0.512          0.497          1.26            0.0619           0.008                    0 0 0.5
21.4   0.302         0.210          0.169          1.05            0.0604           0.009                    0 0 0.5
28.4   0.230         0.154          0.117          0.49            0.0491           0.009                    0 0.071 0
37.7   0.214         0.137          0.102          0.33            0.049            0.010                    0.071 0.071 0

Peaks in that Monte Carlo, polymorph S8
spins  peak of m's variance (K)  maximum of smoothed C (K)  its height (k_B a spin)
648    19.59                     18.6                       1.54
1800   19.73                     18.6                       1.50
3528   19.84                     19.9                       1.41
peak of m's variance for 8 sets of couplings drawn from the fit's errors, each cooled through half as many temperatures, 648 spins (K): 18.58, 17.18, 19.22, 27.3, 12.12, 7.35, 17.44, 16.76
their standard deviation (K): 5.74
m at the lowest temperature (1.1 K), from the smallest cell to the largest: 0.976, 0.975, 0.974
the largest cell's strongest wavevector at the 44 temperatures below the peak: 0 0 0.5 at 44
its highest m there: 0.974

The lowest order after its own relaxation in r²SCAN+U+D4, polymorph S8
state         atoms  volume (Å³ an atom)  space group  E (eV)        gap (eV)  moments (μB)
lowest order  45     13.461               P1           -89444.01329  2.627     Mn |m| 4.12 to 4.29


Our DFT code, the lowest of the runs with spin–orbit coupling, polymorph S8. Fully relativistic potentials give this energy a zero of its own.
Magnetization: |M| = 14.9950 μB,  M = (+12.3727, +1.6066, +8.3178) μB
E sigma→0 (E₀):  -89366.666117 eV
--- Hubbard shell moments (per corrected site; Tr N in electrons; μ in μ_B) ---
  shell 0 (Mn): Tr N=5.1825  μ_S=(+3.9319, +0.5108, +2.6433)  μ_L=(+0.0004, +0.0000, +0.0002)  μ=(+3.9323, +0.5109, +2.6435)
  shell 1 (Mn): Tr N=5.2022  μ_S=(+3.9012, +0.5069, +2.6227)  μ_L=(+0.0005, +0.0000, +0.0004)  μ=(+3.9017, +0.5069, +2.6231)
  shell 2 (Mn): Tr N=5.1701  μ_S=(-3.9414, -0.5120, -2.6497)  μ_L=(-0.0003, -0.0001, -0.0003)  μ=(-3.9417, -0.5121, -2.6500)
  shell 3 (Mn): Tr N=5.1862  μ_S=(+3.9274, +0.5103, +2.6403)  μ_L=(+0.0004, +0.0001, +0.0002)  μ=(+3.9279, +0.5103, +2.6405)
  shell 4 (Mn): Tr N=5.2029  μ_S=(+3.8996, +0.5067, +2.6217)  μ_L=(+0.0005, +0.0000, +0.0004)  μ=(+3.9001, +0.5067, +2.6221)
  (the other shells' lines are left out)



Our DFT code, high-frequency dielectric tensor by linear response in HSE06, polymorph S8, and the hybrid's share of exact exchange
  3.514    0.003    0.002
  0.003    3.403   -0.045
  0.002   -0.045    3.201
3 / trace = 3 / 10.118 = 0.296
Our DFT code warned that the k-mesh looks too coarse for this response.

On the structure relaxed in r2SCAN+EpsX+D4, polymorph S8 (45 atoms, P1, 13.066 Å³ an atom). The gaps are between the points of a coarse k-mesh, and so are upper limits
method and order                E (eV)        gap (eV)  net moment (μB)  moments (μB)
r2SCAN+EpsX+D4, lowest order    -89426.56801  5.06      15.0             Mn |m| 4.13 to 4.31
r2SCAN+EpsX+D4, parallel spins  -89426.45971  4.723     45.0             Mn |m| 4.13 to 4.32
HSE06+D4, lowest order          -89290.83209  3.407     15.0             Mn |m| 4.07 to 4.26

The lowest order's own cell after that relaxation, and its moments over 0.3 μB, polymorph S8
a =   5.2740   0.0018  -0.0001  (Å; length 5.274)
b =   2.6254   4.6335  -0.0042  (Å; length 5.326)
c =   0.4181   2.7919  24.0624  (Å; length 24.227)
element  fractional position   moment (μB)
Mn       0.4859 0.1085 0.0844  +4.21
Mn       0.5230 0.0072 0.2290  +4.13
Mn       0.2150 0.5891 0.2895  -4.31
Mn       0.1998 0.6188 0.4251  +4.20
Mn       0.2458 0.5269 0.5690  +4.13
Mn       0.9368 0.1042 0.6296  -4.31
Mn       0.9197 0.1378 0.7654  +4.21
Mn       0.9685 0.0472 0.9159  +4.14
Mn       0.6647 0.6869 0.9658  -4.29

Starting structure, polymorph S9, as r²SCAN+rVV10 relaxed it
atoms  volume (Å³ an atom)
45     13.443

Our DFT code, linear response in r²SCAN+U, polymorph S9, in a first state, with U in = Mn 4.0 eV, cell repeated 2×1×1
Crystal: 90 atoms, lattice volume = 1209.911 Å³
Mn (atom 30 and its equivalents): n₀ = 5.1764, χ₀ = -0.0418 eV⁻¹, χ = -0.0367 eV⁻¹, U = 3.301 eV
Mn (atom 31 and its equivalents): n₀ = 5.1936, χ₀ = -0.0463 eV⁻¹, χ = -0.0401 eV⁻¹, U = 3.310 eV
Mn (atom 32 and its equivalents): n₀ = 5.1599, χ₀ = -0.0370 eV⁻¹, χ = -0.0335 eV⁻¹, U = 2.806 eV
Mn (atom 33 and its equivalents): n₀ = 5.1779, χ₀ = -0.0405 eV⁻¹, χ = -0.0359 eV⁻¹, U = 3.206 eV
Mn (atom 34 and its equivalents): n₀ = 5.1913, χ₀ = -0.0458 eV⁻¹, χ = -0.0398 eV⁻¹, U = 3.293 eV
Mn (atom 35 and its equivalents): n₀ = 5.1618, χ₀ = -0.0372 eV⁻¹, χ = -0.0336 eV⁻¹, U = 2.847 eV
Mn (atom 36 and its equivalents): n₀ = 5.1831, χ₀ = -0.0416 eV⁻¹, χ = -0.0366 eV⁻¹, U = 3.243 eV
Mn (atom 37 and its equivalents): n₀ = 5.2196, χ₀ = -0.0538 eV⁻¹, χ = -0.0456 eV⁻¹, U = 3.378 eV
(the other sites' lines are left out, though they count in each element's mean)

Our DFT code, linear response in r²SCAN+U, polymorph S9, in the lowest state of the search below, with U in = Mn 3.13 eV, cell repeated 2×1×1
Crystal: 90 atoms, lattice volume = 1209.911 Å³
Mn (atom 30 and its equivalents): n₀ = 5.1882, χ₀ = -0.0465 eV⁻¹, χ = -0.0401 eV⁻¹, U = 3.447 eV
Mn (atom 31 and its equivalents): n₀ = 5.2071, χ₀ = -0.0515 eV⁻¹, χ = -0.0438 eV⁻¹, U = 3.421 eV
Mn (atom 32 and its equivalents): n₀ = 5.1710, χ₀ = -0.0411 eV⁻¹, χ = -0.0366 eV⁻¹, U = 2.953 eV
Mn (atom 33 and its equivalents): n₀ = 5.1899, χ₀ = -0.0451 eV⁻¹, χ = -0.0392 eV⁻¹, U = 3.352 eV
Mn (atom 34 and its equivalents): n₀ = 5.2047, χ₀ = -0.0511 eV⁻¹, χ = -0.0435 eV⁻¹, U = 3.405 eV
Mn (atom 35 and its equivalents): n₀ = 5.1729, χ₀ = -0.0413 eV⁻¹, χ = -0.0368 eV⁻¹, U = 2.994 eV
Mn (atom 36 and its equivalents): n₀ = 5.1954, χ₀ = -0.0462 eV⁻¹, χ = -0.0400 eV⁻¹, U = 3.384 eV
Mn (atom 37 and its equivalents): n₀ = 5.2353, χ₀ = -0.0601 eV⁻¹, χ = -0.0497 eV⁻¹, U = 3.481 eV
(the other sites' lines are left out, though they count in each element's mean)

U by element, polymorph S9. The U used comes from the state before the last search, as the mean over that element's sites, and the last column is how far it moves when recalculated in that search's lowest state
element  U used (eV)  from             change (eV)
Mn       3.13         linear response  0.14

Occupation-matrix control in r²SCAN+U, polymorph S9, Mn with 3 electrons: 12 of 12 starts converged, and the lowest 10 end within 1 meV an ion of each other
above lowest (eV an ion)  gap (eV)  moments (μB)
0.0000                    1.76      Mn |m| 4.08 to 4.29

Our DFT code, U-ramping in r²SCAN+U, polymorph S9 (some columns)
ramp step   1: up U = 0.0000 eV  F+E_penalty+E_count = -89443.46838960 eV  (n_scf = 26, accepted)
ramp step   2: up U = 0.2500 eV  F+E_penalty+E_count = -89443.12362100 eV  (n_scf = 12, accepted)
ramp step   3: up U = 0.5000 eV  F+E_penalty+E_count = -89442.78591331 eV  (n_scf = 12, accepted)
ramp step   4: up U = 1.0000 eV  F+E_penalty+E_count = -89442.13090418 eV  (n_scf = 13, accepted)
ramp step   5: up U = 1.5000 eV  F+E_penalty+E_count = -89441.50189074 eV  (n_scf = 13, accepted)
ramp step   6: up U = 2.2500 eV  F+E_penalty+E_count = -89440.60417416 eV  (n_scf = 13, accepted)
ramp step   7: up U = 3.0000 eV  F+E_penalty+E_count = -89439.75774647 eV  (n_scf = 13, accepted)
ramp step   8: up U = 3.1300 eV  F+E_penalty+E_count = -89439.61596479 eV  (n_scf = 10, accepted)

The routes to the ground state at that U, polymorph S9. Each is named for its start, which the run is free to leave. The fillings tried have the nominal charge's count of electrons, or one within an electron of it. Where none of them beat the state that the search began with, an element's lowest filling is that state's
route                          E (eV)        gap (eV)  moments (μB)
lowest of all                  -89439.69571  1.954     Mn |m| 4.08 to 4.28
each element's lowest filling  -89439.61596  1.758     Mn |m| 4.08 to 4.29
Our code's search              -89439.69571  1.954     Mn |m| 4.08 to 4.28
U-ramping                      -89439.61596  1.759     Mn |m| 4.08 to 4.29

The state that goes on, after relaxation of the cell and atoms in r²SCAN+U+D4, polymorph S9
state      atoms  volume (Å³ an atom)  space group  E (eV)        gap (eV)  moments (μB)
filling 1  45     13.644               P1           -89443.92599  1.835     Mn |m| 4.12 to 4.32

The primitive cell to which the supercells and wavevectors below refer, and its spins, polymorph S9
a =   5.3563   0.0005  -0.0050  (Å; length 5.356)
b =   2.6611   4.6767   0.0002  (Å; length 5.381)
c =   1.3701  -0.5511  24.5105  (Å; length 24.555)
element  fractional position   moment (μB)
Mn       0.4486 0.3283 0.0887  +4.18
Mn       0.4098 0.3280 0.2283  +4.14
Mn       0.0721 0.9586 0.2886  +4.32
Mn       0.9850 0.0848 0.4229  +4.21
Mn       0.9534 0.0981 0.5651  +4.14
Mn       0.6160 0.7312 0.6248  +4.32
Mn       0.5093 0.8489 0.7583  +4.20
Mn       0.4536 0.8646 0.8913  +4.12
Mn       0.7629 0.2134 0.9633  +4.25

Collinear spin orders in r²SCAN+U, polymorph S9: the lowest 14 of 29, each against parallel spins in its own supercell (rows of the matrix on the primitive cell)
supercell    spins               above parallel (meV a primitive cell)  gap (eV)
100/010/001  uuduuduud           -68.566                                1.91
100/010/001  ududdudud           -68.243                                1.97
100/010/001  ududududu           -67.357                                2.27
100/010/001  uudududud           -67.248                                1.96
100/010/001  udududuud           -66.101                                1.92
100/011/002  ududduduuddudduddd  -65.181                                2.12
100/010/001  uuddduudu           -64.708                                2.25
100/010/001  uduududud           -64.465                                1.97
100/010/001  uuddudddu           -62.625                                2.19
100/010/001  ududduduu           -56.249                                1.96
100/010/001  uuddduduu           -54.888                                1.96
100/011/002  duuuddudduddduuduu  -52.354                                2.20
101/011/002  ududduudududuuudud  -50.348                                2.22
101/011/002  dudududddudududuuu  -49.127                                2.18

The order that is called the lowest from here on, polymorph S9
uuduuduud in 100/010/001


Our DFT code, HSE06, polymorph S9, the lowest order, run in supercell 100/010/001
Crystal: 45 atoms, lattice volume = 613.991 Å³
Magnetization: 15.0000 μB (207.0000 up, 192.0000 down)
Absolute magnetization: 44.1905 μB (∫|ρ↑−ρ↓|, with the PAW one-centre terms)
E sigma→0 (E₀):  -89281.281921 eV

Our DFT code, HSE06, polymorph S9, a rival (ududdudud in 100/010/001), run in supercell 100/010/001
Crystal: 45 atoms, lattice volume = 613.991 Å³
Magnetization: -5.0000 μB (197.0000 up, 202.0000 down)
Absolute magnetization: 44.0529 μB (∫|ρ↑−ρ↓|, with the PAW one-centre terms)
E sigma→0 (E₀):  -89281.287185 eV

That rival above the lowest order, polymorph S9. It is the closest among the orders that fit one supercell with the lowest, kept their moments before the hybrid and differ from it in the fitted pairs' alignments. The hybrid's difference is rounded to a hundredth of a meV
functional  meV a primitive cell
r²SCAN+U    0.322
HSE06       -5.260

Classical Monte Carlo on the fitted couplings, without anisotropy, polymorph S9. Those that aren't determined keep the damped fit's own values. The order parameter m is the root of the spins' share in their strongest wavevector, and the other columns are the largest cell's. χ is from the net moment's mean square with nothing subtracted, so in a cell with a net moment it grows with the cell
T (K)  m, 648 spins  m, 1800 spins  m, 3528 spins  C (k_B a spin)  χ (μB/T a spin)  net moment / saturation  wavevector
4.94   0.860         0.852          0.848          0.99            0.0755           0.005                    0 0 0.5
6.11   0.824         0.818          0.813          1.09            0.0791           0.005                    0 0 0.5
8.1    0.764         0.756          0.750          1.11            0.079            0.006                    0 0 0.5
10     0.703         0.695          0.688          1.39            0.0733           0.007                    0 0 0.5
13.3   0.578         0.570          0.558          1.36            0.0753           0.008                    0 0 0.5
17.6   0.322         0.229          0.176          1.12            0.0669           0.008                    0 0 0.5
21.8   0.242         0.168          0.128          0.63            0.0644           0.009                    0 0.071 0.5
29     0.219         0.143          0.107          0.42            0.0627           0.010                    0 0.071 0
38.4   0.209         0.134          0.099          0.25            0.0513           0.011                    0.071 0.071 0

Peaks in that Monte Carlo, polymorph S9
spins  peak of m's variance (K)  maximum of smoothed C (K)  its height (k_B a spin)
648    16.43                     16.4                       1.59
1800   16.49                     16.4                       1.64
3528   16.25                     14.3                       1.49
peak of m's variance for 8 sets of couplings drawn from the fit's errors, each cooled through half as many temperatures, 648 spins (K): 16.25, 15.22, 12.8, 15.22, 18.2, 7.02, 11.54, 16.88
their standard deviation (K): 3.59
m at the lowest temperature (0.97 K), from the smallest cell to the largest: 0.971, 0.970, 0.970
the largest cell's strongest wavevector at the 43 temperatures below the peak: 0 0 0.5 at 43
its highest m there: 0.970

The lowest order after its own relaxation in r²SCAN+U+D4, polymorph S9
state         atoms  volume (Å³ an atom)  space group  E (eV)       gap (eV)  moments (μB)
lowest order  45     13.624               P1           -89443.9968  1.955     Mn |m| 4.12 to 4.31


Our DFT code, the lowest of the runs with spin–orbit coupling, polymorph S9. Fully relativistic potentials give this energy a zero of its own.
Magnetization: |M| = 14.9950 μB,  M = (-1.1066, -0.8026, +14.9326) μB
E sigma→0 (E₀):  -89366.700914 eV
--- Hubbard shell moments (per corrected site; Tr N in electrons; μ in μ_B) ---
  shell 0 (Mn): Tr N=5.1796  μ_S=(-0.3512, -0.2546, +4.7392)  μ_L=(-0.0001, +0.0000, +0.0003)  μ=(-0.3513, -0.2546, +4.7395)
  shell 1 (Mn): Tr N=5.2020  μ_S=(-0.3490, -0.2530, +4.7088)  μ_L=(-0.0001, -0.0001, +0.0008)  μ=(-0.3490, -0.2530, +4.7096)
  shell 2 (Mn): Tr N=5.1710  μ_S=(+0.3526, +0.2556, -4.7571)  μ_L=(+0.0001, +0.0001, -0.0006)  μ=(+0.3526, +0.2557, -4.7576)
  shell 3 (Mn): Tr N=5.1823  μ_S=(-0.3515, -0.2548, +4.7436)  μ_L=(-0.0001, +0.0000, +0.0003)  μ=(-0.3516, -0.2548, +4.7439)
  shell 4 (Mn): Tr N=5.1994  μ_S=(-0.3492, -0.2531, +4.7120)  μ_L=(-0.0001, -0.0000, +0.0008)  μ=(-0.3493, -0.2532, +4.7128)
  (the other shells' lines are left out)



Our DFT code, high-frequency dielectric tensor by linear response in HSE06, polymorph S9, and the hybrid's share of exact exchange
  3.472    0.009   -0.000
  0.009    3.408   -0.035
 -0.000   -0.035    3.136
3 / trace = 3 / 10.016 = 0.3
Our DFT code warned that the k-mesh looks too coarse for this response.

On the structure relaxed in r2SCAN+EpsX+D4, polymorph S9 (45 atoms, P1, 13.216 Å³ an atom). The gaps are between the points of a coarse k-mesh, and so are upper limits
method and order                E (eV)        gap (eV)  net moment (μB)  moments (μB)
r2SCAN+EpsX+D4, lowest order    -89426.33135  4.344     15.0             Mn |m| 4.13 to 4.33
r2SCAN+EpsX+D4, parallel spins  -89426.24146  4.224     45.0             Mn |m| 4.13 to 4.33
HSE06+D4, lowest order          -89290.8218   2.757     15.0             Mn |m| 4.06 to 4.27

The lowest order's own cell after that relaxation, and its moments over 0.3 μB, polymorph S9
a =   5.3027   0.0023   0.0006  (Å; length 5.303)
b =   2.6360   4.6267  -0.0037  (Å; length 5.325)
c =   1.3816  -0.5798  24.2480  (Å; length 24.294)
element  fractional position   moment (μB)
Mn       0.4555 0.3271 0.0883  +4.20
Mn       0.4127 0.3306 0.2286  +4.14
Mn       0.0731 0.9628 0.2883  -4.33
Mn       0.9878 0.0821 0.4226  +4.22
Mn       0.9518 0.0986 0.5655  +4.14
Mn       0.6129 0.7327 0.6245  -4.32
Mn       0.5091 0.8441 0.7579  +4.21
Mn       0.4524 0.8619 0.8907  +4.13
Mn       0.7600 0.2121 0.9628  -4.26
